# Powder patterns and thermal motion: Na4MnSiPt2Pb4CSeF36, polymorph S80

DFT here is VASP in r²SCAN+rVV10.

The nominal charges in Na4MnSiPt2Pb4CSeF36 are Na +1, Mn +4, Si +4, Pt +4, Pb +2, C +4, Se +4 and F -1.

Conventional cell of polymorph S80 at 300 K, from DFT's static cell and the learned potential's expansion by zero-point and thermal motion together
| Space group | a (Å) | b | c | α (°) | β | γ |
| --- | --- | --- | --- | --- | --- | --- |
| P1 | 9.351 | 9.737 | 10.007 | 98.6 | 118.5 | 108.7 |

Its highest X-ray peaks from 2θ = 3.1° to 70°, simulated for a wavelength of 1.5406 Å and lines 0.12° wide, each given by the reflection that adds the most at its top, and how far the learned potential's own cell would shift that
| h k l | d (Å) | 2θ (°) | Peak's height (highest = 100) | Shift in 2θ (°) |
| --- | --- | --- | --- | --- |
| 0 1 0 | 8.588 | 10.29 | 58 | −0.07 |
| 1 0 −1 | 8.214 | 10.76 | 100 | −0.06 |
| 1 0 −2 | 4.948 | 17.91 | 57 | −0.06 |
| −2 2 1 | 3.795 | 23.42 | 67 | −0.28 |
| 0 1 2 | 3.263 | 27.31 | 62 | −0.13 |
| 2 −1 1 | 3.142 | 28.39 | 70 | −0.23 |

Mean square displacements in S80 at 300 K, in the learned potential (Å²)
| C | F | Na | Si | Mn | Se | Pt | Pb |
| --- | --- | --- | --- | --- | --- | --- | --- |
| 0.0435 | 0.0382 | 0.0352 | 0.0189 | 0.0187 | 0.0242 | 0.0172 | 0.0212 |

Limits and warnings
Texture, absorption, anomalous scattering and diffuse scattering are left out.
The neutron pattern is the nuclei's alone, with no magnetic lines.
With the force constants interpolated between the supercell's own wave vectors, S80 has imaginary modes down to 0.14i THz, which are left out of any sum that meets them. At q = (−1/19, 2/19, 2/19) in the conventional cell's reciprocal axes, interpolation gives 0.14i THz, and a supercell that holds that wave vector gives 0.20 THz. So that mode is an artefact of the interpolation.
In S80 53% of the rms force at 300 K isn't harmonic, so its values at that temperature and above are rough.
No separate long-range electric term is added to the phonons, so the splitting of longitudinal from transverse optical modes is missing at Γ and rough near it.
Fluorescence from Mn would raise the background at this wavelength (copper Kα₁).
